# More states and competing phases in DFT: Na13Li5Cu4Ag2Cl24

DFT here is VASP in r²SCAN+rVV10.

S3963, as DFT relaxed it:
P1; a 8.718, b 10.996, c 11.600, α 103.9, β 98.8, γ 109.1
Na 0.332 0.829 0.475
Na 0.245 0.997 0.241
Na 0.741 0.006 0.741
Na 0.492 0.999 0.998
Na 0.991 0.997 0.496
Na 0.491 0.504 0.005
Na 0.665 0.162 0.491
Na 0.729 0.494 0.745
Na 0.903 0.160 0.244
Na 0.401 0.163 0.745
Na 0.327 0.328 0.479
Na 0.813 0.830 0.001
Na 0.253 0.507 0.244
Li 0.154 0.199 0.994
Li 0.906 0.679 0.218
Li 0.547 0.316 0.224
Li 0.175 0.661 0.006
Li 0.642 0.678 0.486
Cu 0.029 0.899 0.810
Cu 0.854 0.519 0.405
Cu 0.142 0.419 0.677
Cu 0.150 0.739 0.685
Ag 0.821 0.332 0.988
Ag 0.420 0.664 0.740
Cl 0.208 0.736 0.229
Cl 0.401 0.915 0.739
Cl 0.154 0.893 0.989
Cl 0.474 0.741 0.981
Cl 0.664 0.907 0.495
Cl 0.325 0.081 0.493
Cl 0.077 0.085 0.755
Cl 0.914 0.909 0.247
Cl 0.575 0.108 0.244
Cl 0.727 0.247 0.744
Cl 0.471 0.246 0.997
Cl 0.836 0.082 0.991
Cl 0.001 0.252 0.499
Cl 0.662 0.419 0.496
Cl 0.396 0.407 0.741
Cl 0.240 0.247 0.227
Cl 0.912 0.414 0.239
Cl 0.058 0.577 0.768
Cl 0.818 0.583 0.996
Cl 0.158 0.421 0.995
Cl 0.348 0.588 0.496
Cl 0.001 0.743 0.505
Cl 0.753 0.749 0.735
Cl 0.606 0.568 0.260
Na has 6 Cl at 2.66–2.91 Å; Li has 4 to 6 Cl at 2.42–2.92 Å (and the next at 2.94); Cu has 3 Cl at 2.20–2.31 Å (and the next at 2.81); Ag has 6 Cl at 2.63–3.07 Å.

The relaxation of S3963 on the coarser k-mesh, printed by the script:
step   energy/eV  volume/Å³  force/(eV/Å)  pressure/GPa  cycles
   1  -362.90566   1002.349        0.1961        -0.435      15
   2   -362.9266    982.434        0.1993         0.098      14
   3   -362.9901    984.802        0.1271         0.082      15
   4  -362.99879    987.411        0.0723         0.089      16
   5  -363.00155    987.509        0.0526         0.093      16
   6  -363.00173    987.328         0.033          0.09      17

VASP's OSZICAR for S3963, on the final 3×3×2 k-mesh:
       N       E                     dE             d eps       ncg     rms          rms(c)
DAV:   1    -0.363112750931E+03   -0.36311E+03   -0.91689E+00  6544   0.148E+01    0.552E+00
DAV:   2    -0.363049158028E+03    0.63593E-01   -0.21981E+00  7192   0.118E+01    0.381E+00
DAV:   3    -0.363020890872E+03    0.28267E-01   -0.40346E-01  7584   0.489E+00    0.235E+00
DAV:   4    -0.363010844597E+03    0.10046E-01   -0.12742E-01  7568   0.235E+00    0.929E-01
DAV:   5    -0.363008711015E+03    0.21336E-02   -0.62525E-02  7848   0.150E+00    0.406E-01
DAV:   6    -0.363006912698E+03    0.17983E-02   -0.91128E-03  7616   0.576E-01    0.268E-01
DAV:   7    -0.363005455083E+03    0.14576E-02   -0.28121E-03  7272   0.308E-01    0.139E-01
DAV:   8    -0.363004674520E+03    0.78056E-03   -0.10938E-03  7168   0.229E-01    0.740E-02
DAV:   9    -0.363004498521E+03    0.17600E-03   -0.35202E-04  7000   0.156E-01    0.595E-02
DAV:  10    -0.363004415771E+03    0.82750E-04   -0.25207E-04  7312   0.860E-02    0.401E-02
DAV:  11    -0.363004346788E+03    0.68984E-04   -0.24640E-04  7416   0.949E-02    0.259E-02
DAV:  12    -0.363004309046E+03    0.37741E-04   -0.67778E-05  5448   0.376E-02    0.167E-02
DAV:  13    -0.363004321527E+03   -0.12480E-04   -0.13192E-05  3616   0.213E-02
   1 F= -.36300432E+03 E0= -.36300432E+03  d E =-.453351E-17

S3979, as DFT relaxed it:
P1; a 3.790, b 6.668, c 38.076, α 87.7, β 90.0, γ 88.0
Na 0.918 0.579 0.171
Na 0.066 0.652 0.584
Na 0.587 0.927 0.415
Na 0.961 0.994 0.747
Na 0.928 0.946 0.004
Na 0.942 0.314 0.834
Na 0.593 0.288 0.331
Na 0.598 0.151 0.582
Na 0.921 0.263 0.088
Na 0.438 0.130 0.917
Na 0.436 0.501 0.749
Na 0.426 0.447 0.004
Na 0.592 0.550 0.494
Li 0.447 0.816 0.835
Li 0.100 0.791 0.331
Li 0.429 0.767 0.087
Li 0.079 0.956 0.252
Li 0.054 0.379 0.664
Cu 0.605 0.908 0.664
Cu 0.136 0.037 0.504
Cu 0.989 0.385 0.411
Cu 0.600 0.473 0.251
Ag 0.936 0.629 0.919
Ag 0.398 0.084 0.169
Cl 0.920 0.613 0.048
Cl 0.433 0.790 0.961
Cl 0.560 0.827 0.544
Cl 0.079 0.810 0.464
Cl 0.941 0.665 0.794
Cl 0.410 0.744 0.212
Cl 0.586 0.950 0.293
Cl 0.893 0.672 0.702
Cl 0.944 0.964 0.873
Cl 0.923 0.909 0.125
Cl 0.093 0.088 0.370
Cl 0.116 0.973 0.628
Cl 0.423 0.097 0.046
Cl 0.931 0.286 0.961
Cl 0.084 0.315 0.534
Cl 0.466 0.299 0.444
Cl 0.446 0.144 0.793
Cl 0.852 0.237 0.214
Cl 0.111 0.487 0.288
Cl 0.461 0.181 0.703
Cl 0.439 0.482 0.874
Cl 0.419 0.432 0.128
Cl 0.723 0.608 0.372
Cl 0.568 0.460 0.624
Na has 6 Cl at 2.65–3.02 Å; Li has 4 to 6 Cl at 2.43–2.70 Å (and the next at 3.01); Cu has 3 or 4 Cl at 2.21–2.58 Å; Ag has 6 Cl at 2.70–2.88 Å.

The relaxation of S3979 on the coarser k-mesh, printed by the script:
step   energy/eV  volume/Å³  force/(eV/Å)  pressure/GPa  cycles
   1  -362.68092    973.331         0.203        -0.447      15
   2  -362.69451    953.992        0.2048         0.181      14
   3  -362.73201    959.876        0.0516         0.104      15
   4  -362.73291    960.662        0.0382         0.077      15

VASP's OSZICAR for S3979, on the final 6×4×1 k-mesh:
       N       E                     dE             d eps       ncg     rms          rms(c)
DAV:   1    -0.362882532275E+03   -0.36288E+03   -0.95763E+00  8352   0.118E+01    0.585E+00
DAV:   2    -0.362776635955E+03    0.10590E+00   -0.22054E+00  9496   0.101E+01    0.371E+00
DAV:   3    -0.362764807434E+03    0.11829E-01   -0.38936E-01 10312   0.348E+00    0.218E+00
DAV:   4    -0.362760197002E+03    0.46104E-02   -0.57997E-02  9560   0.131E+00    0.590E-01
DAV:   5    -0.362759488154E+03    0.70885E-03   -0.32565E-02 10376   0.820E-01    0.275E-01
DAV:   6    -0.362758723397E+03    0.76476E-03   -0.38745E-03  9784   0.274E-01    0.191E-01
DAV:   7    -0.362758160516E+03    0.56288E-03   -0.13711E-03  9544   0.110E-01    0.955E-02
DAV:   8    -0.362757742238E+03    0.41828E-03   -0.41386E-04  9888   0.104E-01    0.408E-02
DAV:   9    -0.362757672519E+03    0.69719E-04   -0.92050E-05  8240   0.528E-02    0.354E-02
DAV:  10    -0.362757650058E+03    0.22462E-04   -0.49977E-05  7096   0.247E-02    0.233E-02
DAV:  11    -0.362757594256E+03    0.55801E-04   -0.68279E-06  5080   0.215E-02    0.137E-02
DAV:  12    -0.362757559879E+03    0.34377E-04   -0.10282E-05  5576   0.246E-02    0.379E-03
DAV:  13    -0.362757554043E+03    0.58357E-05   -0.32860E-05  6216   0.156E-02
   1 F= -.36275755E+03 E0= -.36275755E+03  d E =-.268230E-79

Cu, as DFT relaxed it:
Fm-3m; a 3.561, b 3.561, c 3.561, α 90.0, β 90.0, γ 90.0
Cu 4a 0.000 0.000 0.000
Cu has 12 neighbours at 2.52 Å.

The relaxation of Cu on the coarser k-mesh, printed by the script:
step  energy/eV  volume/Å³  force/(eV/Å)  pressure/GPa  cycles
   1  -10.55191     11.454             0        -2.731       8
   2  -10.55364     11.261             0        -0.175      11
   3  -10.54622     11.261             0         0.395       8
   4  -10.54627     11.286             0        -0.132      12

VASP's OSZICAR for Cu, on the final 16×16×16 k-mesh:
       N       E                     dE             d eps       ncg     rms          rms(c)
DAV:   1    -0.106254154828E+02   -0.10625E+02   -0.66552E-01  6004   0.853E+00    0.321E+00
DAV:   2    -0.105714252997E+02    0.53990E-01   -0.10028E+00  7188   0.109E+01    0.164E+00
DAV:   3    -0.105464818891E+02    0.24943E-01   -0.16833E-01  7212   0.416E+00    0.105E-01
DAV:   4    -0.105470210591E+02   -0.53917E-03   -0.15921E-03  7096   0.243E-01    0.528E-02
DAV:   5    -0.105470347715E+02   -0.13712E-04   -0.20643E-05  6572   0.570E-02    0.272E-02
DAV:   6    -0.105470245210E+02    0.10250E-04   -0.45986E-05  7136   0.574E-02    0.409E-03
DAV:   7    -0.105470248408E+02   -0.31983E-06   -0.86348E-07  6920   0.887E-03    0.235E-03
DAV:   8    -0.105470249001E+02   -0.59231E-07   -0.22248E-08  4140   0.131E-03
   1 F= -.10547025E+02 E0= -.10546271E+02  d E =-.150812E-02

CuCl2, as DFT relaxed it:
C2/m; a 6.756, b 3.300, c 6.509, α 90.0, β 118.4, γ 90.0
Cu 2a 0.000 0.000 0.000
Cl 4i 0.725 0.000 0.237
Cu has 4 Cl at 2.28 Å (and the next at 2.92).

The relaxation of CuCl2 on the coarser k-mesh, printed by the script:
step  energy/eV  volume/Å³  force/(eV/Å)  pressure/GPa  cycles
   1   -24.3622     69.383        0.0897        -0.346      19
   2  -24.37007     68.002        0.0971        -0.134      12
   3  -24.38515       63.8        0.0443         0.196      13
   4  -24.38588     63.348        0.0059         0.111      13
   5  -24.38625     63.445        0.0032         0.164      12
   6  -24.38614     63.835        0.0023         0.033      13

VASP's OSZICAR for CuCl2, on the final 8×7×4 k-mesh:
       N       E                     dE             d eps       ncg     rms          rms(c)
DAV:   1     0.153510847273E+03    0.15351E+03   -0.13054E+04 13280   0.100E+03
DAV:   2    -0.189823797676E+02   -0.17249E+03   -0.15437E+03 13422   0.238E+02
DAV:   3    -0.319201898389E+02   -0.12938E+02   -0.12707E+02 15680   0.732E+01
DAV:   4    -0.323391922275E+02   -0.41900E+00   -0.41804E+00 16882   0.146E+01
DAV:   5    -0.323485455755E+02   -0.93533E-02   -0.93483E-02 16736   0.182E+00
DAV:   6    -0.323489781551E+02   -0.43258E-03   -0.43254E-03 17798   0.363E-01    0.118E+01
DAV:   7    -0.244032397459E+02    0.79457E+01   -0.11603E+01 14612   0.472E+01    0.134E+01
DAV:   8    -0.244272202258E+02   -0.23980E-01   -0.65043E-01 14826   0.790E+00    0.101E+01
DAV:   9    -0.243921075022E+02    0.35113E-01   -0.30607E-01 14586   0.724E+00    0.349E+00
DAV:  10    -0.243786300350E+02    0.13477E-01   -0.60019E-02 19136   0.650E+00    0.123E+00
DAV:  11    -0.243891456317E+02   -0.10516E-01   -0.22330E-02 16306   0.192E+00    0.685E-01
DAV:  12    -0.243857642505E+02    0.33814E-02   -0.77352E-03 17052   0.265E+00    0.333E-01
DAV:  13    -0.243863360435E+02   -0.57179E-03   -0.37442E-03 16256   0.443E-01    0.199E-01
DAV:  14    -0.243864601214E+02   -0.12408E-03   -0.33495E-04 18498   0.219E-01    0.630E-02
DAV:  15    -0.243864630074E+02   -0.28860E-05   -0.20422E-05 17360   0.491E-02    0.394E-02
DAV:  16    -0.243864688394E+02   -0.58319E-05   -0.31971E-05 14372   0.393E-02    0.124E-02
DAV:  17    -0.243864763156E+02   -0.74763E-05   -0.37954E-06 16280   0.250E-02    0.512E-03
DAV:  18    -0.243864757526E+02    0.56302E-06   -0.60440E-07  7694   0.657E-03
   1 F= -.24386476E+02 E0= -.24386476E+02  d E =-.636990E-12  mag=     1.0000

Cu3Cl4, as DFT relaxed it:
I-42m; a 5.209, b 5.209, c 10.479, α 90.0, β 90.0, γ 90.0
Cu 2a 0.000 0.000 0.000
Cu 4d 0.000 0.500 0.750
Cl 8i 0.244 0.244 0.622
Cu has 4 Cl at 2.28 Å.

The relaxation of Cu3Cl4 on the coarser k-mesh, printed by the script:
step  energy/eV  volume/Å³  force/(eV/Å)  pressure/GPa  cycles
   1  -59.60208    145.885        0.0468        -0.556      19
   2  -59.61269    142.987        0.0317         0.035      12
   3  -59.61423    142.147        0.0055        -0.006      13

VASP's OSZICAR for Cu3Cl4, on the final 7×7×7 k-mesh:
       N       E                     dE             d eps       ncg     rms          rms(c)
DAV:   1     0.547814774937E+03    0.54781E+03   -0.31151E+04  7592   0.151E+03
DAV:   2    -0.229587473668E+02   -0.57077E+03   -0.52139E+03  8216   0.401E+02
DAV:   3    -0.736217461372E+02   -0.50663E+02   -0.48963E+02  8852   0.132E+02
DAV:   4    -0.776076644303E+02   -0.39859E+01   -0.39580E+01 11200   0.425E+01
DAV:   5    -0.777157665901E+02   -0.10810E+00   -0.10785E+00  9136   0.679E+00
DAV:   6    -0.777241010213E+02   -0.83344E-02   -0.83315E-02 12396   0.174E+00    0.131E+01
DAV:   7    -0.598502432339E+02    0.17874E+02   -0.25328E+01  9208   0.590E+01    0.162E+01
DAV:   8    -0.597623113995E+02    0.87932E-01   -0.15339E+00  9828   0.120E+01    0.122E+01
DAV:   9    -0.596640405090E+02    0.98271E-01   -0.13481E+00  9664   0.149E+01    0.259E+00
DAV:  10    -0.596365649361E+02    0.27476E-01   -0.10147E-01 12488   0.446E+00    0.156E+00
DAV:  11    -0.596293947224E+02    0.71702E-02   -0.61723E-02 12396   0.295E+00    0.823E-01
DAV:  12    -0.596293211407E+02    0.73582E-04   -0.82520E-03 11192   0.115E+00    0.572E-01
DAV:  13    -0.596269414000E+02    0.23797E-02   -0.98819E-03  8916   0.802E-01    0.125E-01
DAV:  14    -0.596269899271E+02   -0.48527E-04   -0.17621E-03  9960   0.318E-01    0.986E-02
DAV:  15    -0.596269675880E+02    0.22339E-04   -0.12999E-04 11008   0.129E-01    0.703E-02
DAV:  16    -0.596270118154E+02   -0.44227E-04   -0.81723E-05  8412   0.841E-02    0.270E-02
DAV:  17    -0.596270300841E+02   -0.18269E-04   -0.19354E-05  8536   0.408E-02    0.139E-02
DAV:  18    -0.596270300673E+02    0.16763E-07   -0.33845E-06  5684   0.196E-02
   1 F= -.59627030E+02 E0= -.59612773E+02  d E =-.285133E-01  mag=     0.9341

LiCu2Cl4, as DFT relaxed it:
C2/c; a 9.839, b 9.873, c 7.203, α 90.0, β 131.9, γ 90.0
Li 4a 0.000 0.000 0.000
Cu 4e 0.500 0.890 0.750
Cu 4d 0.250 0.250 0.500
Cl 8f 0.761 0.986 0.521
Cl 8f 0.484 0.750 0.989
Li has 6 Cl at 2.46–2.57 Å; Cu has 4 or 6 Cl at 2.28–2.74 Å.

The relaxation of LiCu2Cl4 on the coarser k-mesh, printed by the script:
step   energy/eV  volume/Å³  force/(eV/Å)  pressure/GPa  cycles
   1  -112.14954    259.976        0.0833         0.232      20
   2  -112.13688    265.206        0.0818        -0.621      16
   3  -112.15427    260.403         0.008          0.04      14

VASP's OSZICAR for LiCu2Cl4, on the final 4×4×5 k-mesh:
       N       E                     dE             d eps       ncg     rms          rms(c)
DAV:   1     0.968169614468E+03    0.96817E+03   -0.52174E+04  7968   0.159E+03
DAV:   2    -0.250429759095E+02   -0.99321E+03   -0.92015E+03  9728   0.445E+02
DAV:   3    -0.134498142519E+03   -0.10946E+03   -0.10612E+03 10248   0.155E+02
DAV:   4    -0.144127648521E+03   -0.96295E+01   -0.95495E+01 12840   0.550E+01
DAV:   5    -0.144430711092E+03   -0.30306E+00   -0.30201E+00 10384   0.945E+00
DAV:   6    -0.144459282236E+03   -0.28571E-01   -0.28552E-01 14560   0.245E+00    0.215E+01
DAV:   7    -0.112867967105E+03    0.31591E+02   -0.54128E+01 11808   0.611E+01    0.238E+01
DAV:   8    -0.112661188904E+03    0.20678E+00   -0.40669E+00 12288   0.145E+01    0.183E+01
DAV:   9    -0.112364438056E+03    0.29675E+00   -0.19435E+00 11112   0.166E+01    0.985E+00
DAV:  10    -0.112166249985E+03    0.19819E+00   -0.15259E+00 11768   0.169E+01    0.381E+00
DAV:  11    -0.112161884805E+03    0.43652E-02   -0.37983E-01 13320   0.442E+00    0.246E+00
DAV:  12    -0.112157858554E+03    0.40263E-02   -0.13248E-01 11976   0.331E+00    0.122E+00
DAV:  13    -0.112154393504E+03    0.34651E-02   -0.21914E-02 11592   0.115E+00    0.744E-01
DAV:  14    -0.112154344250E+03    0.49254E-04   -0.18339E-02 13536   0.150E+00    0.564E-01
DAV:  15    -0.112154534296E+03   -0.19005E-03   -0.48340E-03 11632   0.787E-01    0.149E-01
DAV:  16    -0.112154596253E+03   -0.61958E-04   -0.81066E-04 13656   0.270E-01    0.105E-01
DAV:  17    -0.112154568007E+03    0.28246E-04   -0.40991E-04 11712   0.165E-01    0.573E-02
DAV:  18    -0.112154591403E+03   -0.23396E-04   -0.79216E-05 12480   0.738E-02    0.217E-02
DAV:  19    -0.112154596981E+03   -0.55779E-05   -0.62185E-06  6344   0.330E-02    0.119E-02
DAV:  20    -0.112154598129E+03   -0.11476E-05   -0.36653E-06  5592   0.197E-02
   1 F= -.11215460E+03 E0= -.11215459E+03  d E =-.938980E-05  mag=     2.0000
